# Phonons of F3 in DFT: CaTi2V4O15

Calculated with VASP (r²SCAN+rVV10) and phonopy.

## The displacements

| Run | Atom | Displacement (Å) | Energy above the undisplaced cell (meV) | Restoring force over displacement (eV/Å²) | Electronic steps |
| --- | --- | --- | --- | --- | --- |
| 1 | O 1 | −0.0072 −0.0187 −0.0000 | 0.88 | 4.230 | 14 |
| 2 | O 1 | −0.0200 −0.0000 −0.0004 | 6.40 | 30.207 | 14 |
| 3 | O 1 | 0.0005 0.0024 −0.0198 | 2.10 | 9.292 | 14 |
| 4 | O 3 | −0.0072 −0.0187 −0.0000 | 4.45 | 23.158 | 14 |
| 5 | O 3 | −0.0200 −0.0000 −0.0004 | 2.29 | 10.963 | 14 |
| 6 | O 3 | 0.0005 0.0024 −0.0198 | 2.14 | 9.312 | 14 |
| 7 | O 5 | −0.0072 −0.0187 −0.0000 | 1.57 | 7.992 | 14 |
| 8 | O 5 | −0.0200 −0.0000 −0.0004 | 2.08 | 10.187 | 14 |
| 9 | O 5 | 0.0005 0.0024 −0.0198 | 6.13 | 30.288 | 14 |
| 10 | O 13 | −0.0072 −0.0187 −0.0000 | 0.80 | 3.878 | 14 |
| 11 | O 13 | −0.0200 −0.0000 −0.0004 | 4.43 | 22.803 | 14 |
| 12 | O 13 | 0.0005 0.0024 −0.0198 | 3.06 | 15.532 | 14 |
| 13 | O 15 | −0.0072 −0.0187 −0.0000 | 4.44 | 22.558 | 14 |
| 14 | O 15 | −0.0200 −0.0000 −0.0004 | 2.24 | 10.665 | 14 |
| 15 | O 15 | 0.0005 0.0024 −0.0198 | 2.17 | 11.061 | 14 |
| 16 | O 17 | −0.0072 −0.0187 −0.0000 | 5.54 | 27.520 | 14 |
| 17 | O 17 | −0.0200 −0.0000 −0.0004 | 2.17 | 11.073 | 14 |
| 18 | O 17 | 0.0005 0.0024 −0.0198 | 1.80 | 9.837 | 14 |
| 19 | O 19 | −0.0072 −0.0187 −0.0000 | 1.15 | 5.016 | 14 |
| 20 | O 19 | −0.0200 −0.0000 −0.0004 | 2.90 | 14.476 | 14 |
| 21 | O 19 | 0.0005 0.0024 −0.0198 | 6.77 | 34.188 | 14 |
| 22 | O 25 | −0.0072 −0.0187 −0.0000 | 0.82 | 3.933 | 14 |
| 23 | O 25 | −0.0200 −0.0000 −0.0004 | 5.36 | 27.135 | 14 |
| 24 | O 25 | 0.0005 0.0024 −0.0198 | 2.37 | 11.864 | 14 |
| 25 | O 29 | −0.0072 −0.0187 −0.0000 | 4.66 | 23.161 | 14 |
| 26 | O 29 | −0.0200 −0.0000 −0.0004 | 2.20 | 10.647 | 14 |
| 27 | O 29 | 0.0005 0.0024 −0.0198 | 2.25 | 11.321 | 14 |
| 28 | O 31 | −0.0072 −0.0187 −0.0000 | 0.72 | 3.884 | 14 |
| 29 | O 31 | −0.0200 −0.0000 −0.0004 | 6.30 | 29.405 | 14 |
| 30 | O 31 | 0.0005 0.0024 −0.0198 | 2.08 | 9.049 | 14 |
| 31 | O 33 | −0.0072 −0.0187 −0.0000 | 4.97 | 24.535 | 14 |
| 32 | O 33 | −0.0200 −0.0000 −0.0004 | 2.59 | 11.349 | 14 |
| 33 | O 33 | 0.0005 0.0024 −0.0198 | 2.14 | 10.451 | 14 |
| 34 | O 35 | −0.0072 −0.0187 −0.0000 | 1.57 | 7.800 | 14 |
| 35 | O 35 | −0.0200 −0.0000 −0.0004 | 2.16 | 10.414 | 14 |
| 36 | O 35 | 0.0005 0.0024 −0.0198 | 6.13 | 30.567 | 14 |
| 37 | O 43 | −0.0072 −0.0187 −0.0000 | 0.75 | 3.892 | 14 |
| 38 | O 43 | −0.0200 −0.0000 −0.0004 | 4.39 | 22.599 | 14 |
| 39 | O 43 | 0.0005 0.0024 −0.0198 | 3.00 | 15.445 | 14 |
| 40 | O 47 | −0.0072 −0.0187 −0.0000 | 5.43 | 27.315 | 14 |
| 41 | O 47 | −0.0200 −0.0000 −0.0004 | 2.20 | 11.014 | 14 |
| 42 | O 47 | 0.0005 0.0024 −0.0198 | 1.88 | 9.765 | 14 |
| 43 | O 49 | −0.0072 −0.0187 −0.0000 | 0.81 | 4.873 | 14 |
| 44 | O 49 | −0.0200 −0.0000 −0.0004 | 2.60 | 13.967 | 14 |
| 45 | O 49 | 0.0005 0.0024 −0.0198 | 7.02 | 35.123 | 14 |
| 46 | Ca 61 | −0.0072 −0.0187 −0.0000 | 1.81 | 9.125 | 14 |
| 47 | Ca 61 | −0.0200 −0.0000 −0.0004 | 1.28 | 6.216 | 14 |
| 48 | Ca 61 | 0.0005 0.0024 −0.0198 | 1.55 | 8.132 | 14 |
| 49 | Ti 65 | −0.0072 −0.0187 −0.0000 | 4.74 | 23.530 | 14 |
| 50 | Ti 65 | −0.0200 −0.0000 −0.0004 | 4.89 | 24.366 | 14 |
| 51 | Ti 65 | 0.0005 0.0024 −0.0198 | 4.96 | 25.250 | 14 |
| 52 | Ti 69 | −0.0072 −0.0187 −0.0000 | 4.67 | 23.475 | 14 |
| 53 | Ti 69 | −0.0200 −0.0000 −0.0004 | 4.74 | 24.323 | 14 |
| 54 | Ti 69 | 0.0005 0.0024 −0.0198 | 4.91 | 25.330 | 14 |
| 55 | V 73 | −0.0072 −0.0187 −0.0000 | 3.62 | 18.580 | 14 |
| 56 | V 73 | −0.0200 −0.0000 −0.0004 | 6.72 | 34.176 | 14 |
| 57 | V 73 | 0.0005 0.0024 −0.0198 | 9.99 | 51.080 | 14 |
| 58 | V 75 | −0.0072 −0.0187 −0.0000 | 3.96 | 18.922 | 14 |
| 59 | V 75 | −0.0200 −0.0000 −0.0004 | 8.86 | 46.565 | 14 |
| 60 | V 75 | 0.0005 0.0024 −0.0198 | 9.25 | 46.775 | 14 |
| 61 | V 79 | −0.0072 −0.0187 −0.0000 | 3.67 | 18.810 | 14 |
| 62 | V 79 | −0.0200 −0.0000 −0.0004 | 6.85 | 34.777 | 14 |
| 63 | V 79 | 0.0005 0.0024 −0.0198 | 11.18 | 54.966 | 14 |
| 64 | V 83 | −0.0072 −0.0187 −0.0000 | 3.70 | 19.110 | 14 |
| 65 | V 83 | −0.0200 −0.0000 −0.0004 | 9.21 | 48.020 | 14 |
| 66 | V 83 | 0.0005 0.0024 −0.0198 | 9.27 | 46.931 | 14 |
| 67 | O 1 | 0.0072 0.0187 0.0000 | 0.81 | 4.182 | 14 |
| 68 | O 1 | 0.0200 0.0000 0.0004 | 6.23 | 32.995 | 14 |
| 69 | O 1 | −0.0005 −0.0024 0.0198 | 1.56 | 9.012 | 14 |
| 70 | O 3 | 0.0072 0.0187 0.0000 | 4.79 | 23.088 | 14 |
| 71 | O 3 | 0.0200 0.0000 0.0004 | 2.12 | 11.078 | 14 |
| 72 | O 3 | −0.0005 −0.0024 0.0198 | 1.66 | 9.684 | 14 |
| 73 | O 5 | 0.0072 0.0187 0.0000 | 1.61 | 7.926 | 14 |
| 74 | O 5 | 0.0200 0.0000 0.0004 | 1.96 | 10.051 | 14 |
| 75 | O 5 | −0.0005 −0.0024 0.0198 | 5.51 | 27.941 | 14 |
| 76 | O 13 | 0.0072 0.0187 0.0000 | 0.76 | 3.908 | 14 |
| 77 | O 13 | 0.0200 0.0000 0.0004 | 5.03 | 24.499 | 14 |
| 78 | O 13 | −0.0005 −0.0024 0.0198 | 2.97 | 14.699 | 14 |
| 79 | O 15 | 0.0072 0.0187 0.0000 | 4.59 | 22.595 | 14 |
| 80 | O 15 | 0.0200 0.0000 0.0004 | 2.07 | 10.883 | 14 |
| 81 | O 15 | −0.0005 −0.0024 0.0198 | 2.31 | 11.406 | 14 |
| 82 | O 17 | 0.0072 0.0187 0.0000 | 5.45 | 27.499 | 14 |
| 83 | O 17 | 0.0200 0.0000 0.0004 | 2.24 | 11.030 | 14 |
| 84 | O 17 | −0.0005 −0.0024 0.0198 | 2.05 | 9.455 | 14 |
| 85 | O 19 | 0.0072 0.0187 0.0000 | 0.84 | 4.952 | 14 |
| 86 | O 19 | 0.0200 0.0000 0.0004 | 2.91 | 14.550 | 14 |
| 87 | O 19 | −0.0005 −0.0024 0.0198 | 6.41 | 31.703 | 14 |
| 88 | O 25 | 0.0072 0.0187 0.0000 | 0.76 | 3.970 | 14 |
| 89 | O 25 | 0.0200 0.0000 0.0004 | 5.48 | 27.114 | 14 |
| 90 | O 25 | −0.0005 −0.0024 0.0198 | 2.36 | 11.845 | 14 |
| 91 | O 29 | 0.0072 0.0187 0.0000 | 4.60 | 23.182 | 14 |
| 92 | O 29 | 0.0200 0.0000 0.0004 | 2.00 | 10.411 | 14 |
| 93 | O 29 | −0.0005 −0.0024 0.0198 | 2.22 | 11.021 | 14 |
| 94 | O 31 | 0.0072 0.0187 0.0000 | 0.85 | 3.974 | 14 |
| 95 | O 31 | 0.0200 0.0000 0.0004 | 5.99 | 32.034 | 14 |
| 96 | O 31 | −0.0005 −0.0024 0.0198 | 1.51 | 8.860 | 14 |
| 97 | O 33 | 0.0072 0.0187 0.0000 | 4.83 | 24.506 | 14 |
| 98 | O 33 | 0.0200 0.0000 0.0004 | 1.99 | 11.576 | 14 |
| 99 | O 33 | −0.0005 −0.0024 0.0198 | 2.11 | 10.803 | 14 |
| 100 | O 35 | 0.0072 0.0187 0.0000 | 1.57 | 7.855 | 14 |
| 101 | O 35 | 0.0200 0.0000 0.0004 | 1.97 | 10.239 | 14 |
| 102 | O 35 | −0.0005 −0.0024 0.0198 | 5.61 | 28.128 | 14 |
| 103 | O 43 | 0.0072 0.0187 0.0000 | 0.80 | 3.885 | 14 |
| 104 | O 43 | 0.0200 0.0000 0.0004 | 4.98 | 24.251 | 14 |
| 105 | O 43 | −0.0005 −0.0024 0.0198 | 2.98 | 14.505 | 14 |
| 106 | O 47 | 0.0072 0.0187 0.0000 | 5.48 | 27.308 | 14 |
| 107 | O 47 | 0.0200 0.0000 0.0004 | 2.19 | 10.985 | 14 |
| 108 | O 47 | −0.0005 −0.0024 0.0198 | 1.94 | 9.372 | 14 |
| 109 | O 49 | 0.0072 0.0187 0.0000 | 1.14 | 4.908 | 14 |
| 110 | O 49 | 0.0200 0.0000 0.0004 | 3.00 | 14.005 | 14 |
| 111 | O 49 | −0.0005 −0.0024 0.0198 | 6.51 | 32.576 | 14 |
| 112 | Ca 61 | 0.0072 0.0187 0.0000 | 1.84 | 9.103 | 14 |
| 113 | Ca 61 | 0.0200 0.0000 0.0004 | 1.21 | 6.262 | 14 |
| 114 | Ca 61 | −0.0005 −0.0024 0.0198 | 1.69 | 8.102 | 14 |
| 115 | Ti 65 | 0.0072 0.0187 0.0000 | 4.67 | 23.586 | 14 |
| 116 | Ti 65 | 0.0200 0.0000 0.0004 | 5.09 | 25.508 | 14 |
| 117 | Ti 65 | −0.0005 −0.0024 0.0198 | 4.99 | 24.499 | 14 |
| 118 | Ti 69 | 0.0072 0.0187 0.0000 | 4.70 | 23.524 | 14 |
| 119 | Ti 69 | 0.0200 0.0000 0.0004 | 5.21 | 25.434 | 14 |
| 120 | Ti 69 | −0.0005 −0.0024 0.0198 | 5.07 | 24.607 | 14 |
| 121 | V 73 | 0.0072 0.0187 0.0000 | 3.80 | 18.640 | 14 |
| 122 | V 73 | 0.0200 0.0000 0.0004 | 7.24 | 35.519 | 14 |
| 123 | V 73 | −0.0005 −0.0024 0.0198 | 11.04 | 54.186 | 14 |
| 124 | V 75 | 0.0072 0.0187 0.0000 | 3.55 | 18.727 | 14 |
| 125 | V 75 | 0.0200 0.0000 0.0004 | 9.23 | 43.908 | 14 |
| 126 | V 75 | −0.0005 −0.0024 0.0198 | 8.90 | 43.983 | 14 |
| 127 | V 79 | 0.0072 0.0187 0.0000 | 3.82 | 18.726 | 14 |
| 128 | V 79 | 0.0200 0.0000 0.0004 | 6.77 | 33.354 | 14 |
| 129 | V 79 | −0.0005 −0.0024 0.0198 | 10.17 | 51.768 | 14 |
| 130 | V 83 | 0.0072 0.0187 0.0000 | 3.95 | 19.218 | 14 |
| 131 | V 83 | 0.0200 0.0000 0.0004 | 9.39 | 45.015 | 14 |
| 132 | V 83 | −0.0005 −0.0024 0.0198 | 8.87 | 43.818 | 14 |

## The run that the report quotes

```
DAV:   8    -0.101745562847E+04   -0.34154E-03   -0.53769E-03  6656   0.354E-01    0.766E-02
DAV:   9    -0.101745575213E+04   -0.12366E-03   -0.15960E-03  6496   0.177E-01    0.476E-02
DAV:  10    -0.101745578575E+04   -0.33622E-04   -0.50370E-04  5544   0.103E-01    0.372E-02
DAV:  11    -0.101745579047E+04   -0.47180E-05   -0.20665E-04  5656   0.739E-02    0.145E-02
DAV:  12    -0.101745579469E+04   -0.42207E-05   -0.93796E-05  5264   0.487E-02    0.779E-03
DAV:  13    -0.101745579693E+04   -0.22444E-05   -0.34881E-05  3976   0.309E-02    0.349E-03
DAV:  14    -0.101745579773E+04   -0.80121E-06   -0.13691E-05  3312   0.216E-02
   1 F= -.10174558E+04 E0= -.10174558E+04  d E =-.120917E-24
```

```
  FREE ENERGIE OF THE ION-ELECTRON SYSTEM (eV)
  ---------------------------------------------------
  free  energy   TOTEN  =     -1017.45579773 eV

  energy  without entropy=    -1017.45579773  energy(sigma->0) =    -1017.45579773
 POSITION                                       TOTAL-FORCE (eV/Angst)
 -----------------------------------------------------------------------------------
     -2.04132     -1.19595     -5.51098         0.013307     -0.003460      0.016096
     -7.06777     -1.20784     -5.61867         0.012550     -0.003465      0.016865
    -10.92260     -3.59931     -5.12488         0.006461     -0.012130      0.016752
     -5.89616     -3.58742     -5.01719         0.006253     -0.011955      0.016358
     -1.12072      0.55670     -8.28452         0.002643     -0.002295      0.008915
     -6.14717      0.54481     -8.39220        -0.002531     -0.005301      0.020393
    -11.21575     -5.56079     -6.96855        -0.007902      0.003332      0.002320
     -6.18930     -5.54890     -6.86086        -0.005325      0.003557      0.000990
    -10.29515     -3.80813     -9.74209        -0.071794      0.027501     -0.008820
     -5.26871     -3.79625     -9.63440        -0.000706      0.002948     -0.010699
     -1.41387     -1.40478    -10.12819        -0.005152      0.020459     -0.020971
     -6.44032     -1.41667    -10.23587        -0.013707      0.009203     -0.018817
     -9.23224     -0.35247    -12.39579        -0.024510      0.008643     -0.024633
     -4.20579     -0.34058    -12.28810        -0.014411      0.010839     -0.018012
     -1.85872      0.73047    -11.13068         0.002602     -0.004595     -0.010045
     -6.88517      0.71858    -11.23837         0.014434      0.034448     -0.063550
     -9.18286     -2.31039    -14.47150        -0.008233     -0.020450      0.002943
     -4.15641     -2.29850    -14.36381        -0.001473      0.002632     -0.010659
    -10.37391     -3.82254     -2.23019        -0.000990      0.007595      0.007818
     -5.34746     -3.81065     -2.12250        -0.001131      0.008353      0.006729
     -1.96256     -1.18155    -13.02287         0.004715     -0.010889     -0.012150
     -6.98901     -1.19344    -13.13056         0.001377     -0.010761     -0.022833
     -3.15361     -2.69370     -0.78157         0.002466     -0.005451      0.007556
     -8.18006     -2.70559     -0.88925         0.002465     -0.003420      0.008658
    -12.02007     -5.12301     -0.22004         0.025539     -0.008110      0.023760
     -6.99362     -5.11113     -0.11235        -0.013646      0.001260      0.001980
     -3.10424     -4.65162     -2.85728         0.012278     -0.005953      0.007670
     -8.13068     -4.66351     -2.96496         0.012233     -0.006511      0.010393
     -9.18513     -2.31162     -4.11272         0.006805     -0.001038      0.004590
     -4.15868     -2.29974     -4.00503         0.006164     -0.000972      0.003809
     -8.34133     -4.57214     -5.62578         0.016736     -0.009706      0.018027
     -3.31488     -4.56025     -5.51810         0.016294     -0.009823      0.016436
     -9.72930     -0.15088     -4.95690         0.017603     -0.003287      0.006452
     -4.70286     -0.13899     -4.84922         0.017100     -0.003102      0.006157
     -2.46486     -3.06988     -8.26695        -0.002647      0.000698      0.015095
     -7.49131     -3.08176     -8.37464         0.003387      0.003791      0.015602
     -9.87161     -1.93421     -6.98612        -0.008372      0.004177      0.004740
     -4.84517     -1.92233     -6.87843        -0.007424      0.002551      0.004420
     -3.99515     -0.43195     -9.62728        -0.001482     -0.000304     -0.011932
     -9.02159     -0.44384     -9.73497        -0.020512      0.009980     -0.014335
     -2.60717     -4.85321    -10.29616        -0.023067     -0.003439     -0.011885
     -7.63362     -4.86509    -10.40385        -0.040868      0.018979     -0.064675
    -10.52928     -3.73118    -12.40501        -0.088833      0.036744     -0.115728
     -5.50283     -3.71929    -12.29732        -0.018806      0.001857     -0.019859
     -3.15134     -2.69247    -11.14034        -0.008356      0.001642     -0.015788
     -8.17779     -2.70435    -11.24803        -0.023945     -0.023886     -0.059672
     -2.85196      1.10876    -14.35915        -0.005407      0.000888     -0.001537
     -7.87841      1.09688    -14.46683         0.011222      0.020592      0.007035
     -4.02240     -0.39192     -2.07474        -0.011195     -0.004533      0.008265
     -9.04884     -0.40381     -2.18243        -0.010056     -0.004246      0.009979
     -8.31408     -4.61217    -13.17832         0.325335     -0.114740     -0.687802
     -3.28763     -4.60028    -13.07063         0.013869      0.004438     -0.013591
     -9.48451     -6.11285     -0.89392        -0.003950      0.003087      0.020612
     -4.45806     -6.10097     -0.78623         0.001847      0.002898      0.003295
     -0.31640      0.11892    -15.03302         0.007918     -0.004875      0.001683
     -5.34285      0.10704    -15.14071        -0.004137      0.005730      0.000671
     -1.80719     -1.27291     -2.84806         0.011517     -0.002980      0.008132
     -6.83364     -1.28480     -2.95575         0.012580     -0.002812      0.012666
    -10.47775     -5.73455     -4.12239        -0.002171      0.004642      0.007662
     -5.45130     -5.72267     -4.01470        -0.002596      0.005100      0.006800
     -9.46518     -4.15651     -7.59922         0.005443     -0.003752     -0.023630
     -4.43873     -4.14462     -7.49153         0.002234      0.000311     -0.012870
     -2.87129     -0.84758     -7.65384        -0.003667     -0.000173     -0.005279
     -7.89774     -0.85946     -7.76153         0.003034      0.000539     -0.004540
     -8.40569     -4.57182     -1.04447         0.007502      0.011875     -0.023889
     -3.37924     -4.55993     -0.93679        -0.015423      0.007575     -0.016667
     -3.93078     -0.43227    -14.20859         0.014249     -0.017219      0.015278
     -8.95723     -0.44415    -14.31628        -0.004755      0.001123      0.026209
     -2.06848     -1.15773     -0.92931        -0.009834      0.002912     -0.014868
     -7.09493     -1.16962     -1.03700        -0.008140     -0.010754     -0.026678
    -10.26799     -3.84636    -14.32375        -0.074309      0.026675     -0.140520
     -5.24155     -3.83447    -14.21606         0.028409     -0.000277      0.017710
     -9.63428     -4.09678     -3.62503        -0.011147     -0.000032     -0.028304
     -4.60784     -4.08489     -3.51734        -0.010118     -0.000640     -0.026331
    -11.85618     -5.22455     -5.47410        -0.017849      0.017421     -0.010697
     -6.82973     -5.21266     -5.36641        -0.018055      0.016983     -0.010868
     -0.48029      0.22046     -9.77897         0.023040     -0.018626      0.002254
     -5.50674      0.20857     -9.88666         0.006470      0.045264     -0.025949
     -9.02294     -4.32579    -11.79052        -0.113155     -0.003873      1.120411
     -3.99694     -4.31632    -11.66299         0.000406     -0.003415      0.039942
     -3.31308     -0.67589     -3.48239         0.001805      0.003560     -0.024332
     -8.33953     -0.68777     -3.59008        -0.000665      0.004260     -0.026160
    -10.54426     -1.76523     -5.47017        -0.015429     -0.000416     -0.012800
     -5.51782     -1.75335     -5.36249        -0.013346     -0.000773     -0.012434
     -1.79221     -3.23886     -9.78289         0.069373     -0.019569      0.034224
     -6.81866     -3.25074     -9.89058        -0.019546     -0.045049     -0.011714
     -2.70219     -0.90731    -11.62803         0.007268      0.000744      0.042499
     -7.72863     -0.91920    -11.73572         0.033839      0.021249      0.039671
 -----------------------------------------------------------------------------------
    total drift:                                0.001226     -0.000653      0.001488
```

## Frequencies at the wave vectors that the supercell holds, in THz

(0.500, 0.500, 0.000): 1.53 1.85 2.36 2.62 2.62 2.77 3.17 3.17 3.32 3.34 3.46 3.75 3.84 3.99 4.25 4.26 4.33 4.35 4.38 4.48 4.63 4.88 4.92 5.10 5.48 5.61 5.69 5.75 5.78 6.03 6.05 6.13 6.15 6.30 6.51 6.57 6.70 6.83 6.94 6.94 6.96 7.07 7.26 7.57 7.58 7.65 7.73 7.83 7.99 8.04 8.33 8.57 8.72 8.93 9.08 9.11 9.31 9.37 9.44 9.48 9.54 10.08 10.09 10.39 10.40 10.72 10.74 10.97 11.12 11.15 11.37 11.48 11.63 11.64 11.84 11.89 12.09 12.22 12.24 12.30 12.54 12.62 12.70 13.18 13.22 13.43 13.89 14.12 14.17 14.21 14.59 14.78 14.89 14.99 15.02 15.23 15.26 15.34 15.42 15.42 15.57 15.84 17.45 17.48 18.47 19.72 20.18 20.18 20.28 20.68 20.68 22.08 22.22 22.96 23.20 23.22 23.48 25.37 25.80 26.13 26.16 26.98 26.99 27.53 27.62 27.66 27.97 29.10 30.06 30.17 30.46 30.62

Further known sources of error: the phonons' missing dipole–dipole term.
